# The study of a defect for S3: Mg3Ga2B4O12

Its self-consistent runs, the preliminary ones and those for corrections included. Energies and band edges depend on the cutoff and k-points, and different programs and functionals share no zero. A gap that is reported also takes in k-points off these meshes
| Program | Functional | Cutoff (eV) | Cell | Å³/atom | k-points | Energy (eV) | Band edges on its mesh (eV) | Pressure (GPa) | Largest force (eV/Å) |
| --- | --- | --- | --- | --- | --- | --- | --- | --- | --- |
| Our DFT code | r2scan+rvv10 | 500 | Mg6Ga4B8O24 | 8.774 | 19 | −41650.63944 | 6.7460 11.8521 | 0.102 | 0.1055 |
| Our DFT code | r2scan+rvv10 | 500 | Mg6Ga4B8O24 | 8.779 | 19 | −41650.64339 | 6.7374 11.8773 | 0.002 | 0.0112 |
| Our DFT code | r2scan+rvv10 | 500 | Mg6Ga4B8O24 | 8.779 | 50 | −41650.64339 | 6.7430 11.8773 | 0.002 | 0.0112 |
| Our DFT code | r2scan (the frozen core as stored) | 500 | Mg6Ga4B8O24 | 8.779 | 19 | −41664.94071 | 6.7454 11.9141 | 1.069 | 0.0653 |
| Our DFT code | r2scan (the frozen core as stored) | 500 | Mg6Ga4B8O24 | 8.779 | 50 | −41664.94070 | 6.7508 11.9141 | 1.069 | 0.0653 |
| Our DFT code | r2scan (the frozen core as stored) | 500 | Mg6Ga4B8O24 | 8.779 | 50 | −41664.94070 | 6.7508 11.9141 |  |  |
| Our DFT code | hse06 (the frozen core as stored) | 500 | Mg6Ga4B8O24 | 8.779 | 10 | −41582.93520 | 5.8559 12.1986 |  |  |
| Our DFT code | r2scan (the frozen core as stored) | 500 | Mg6Ga4B8O24 | 8.779 | 28 | −41664.94065 | 6.7462 11.9141 | 1.069 | 0.0653 |
| VASP | r2scan | 420 | Mg6Ga4B8O24 | 8.779 | 28 | −383.11992 |  | −1.679 | 0.0955 |
| VASP | r2scan+rvv10 | 420 | Mg6Ga4B8O24 | 8.779 | 28 | −376.66662 |  | −2.852 | 0.1398 |
| Our DFT code | r2scan | 500 | Mg6Ga4B8O24 | 8.779 | 19 | −41664.88480 | 6.7486 11.9181 | 1.168 | 0.0529 |
| Our DFT code | r2scan | 500 | Mg6Ga4B8O24 | 8.779 | 50 | −41664.88480 | 6.7541 11.9181 | 1.168 | 0.0529 |
| Our DFT code | r2scan | 500 | Mg6Ga4B8O24 | 8.779 | 19 | −41664.88480 | 6.7486 11.9181 |  |  |
| VASP | r2scan+rvv10 | 420 | B12 | 7.224 | 32 | −87.84934 |  | 0.041 | 0.0627 |
| VASP | r2scan+rvv10 | 420 | Ga4 | 19.199 | 120 | −44.13545 |  | −1.199 | 0.0065 |
| VASP | r2scan+rvv10 | 420 | Ge2 | 22.843 | 47 | −27.57068 |  | −0.285 | 0.0000 |
| VASP | r2scan+rvv10 | 420 | Mg2 | 22.578 | 105 | −8.04282 |  | −0.419 | 0.0000 |
| Our DFT code | r2scan+rvv10 (spin) | 500 | Ga2B2O6 | 8.589 | 17 | −11308.94390 | 7.2781 12.2549 | −1.850 | 0.0287 |
| Our DFT code | r2scan+rvv10 | 500 | Ga2B2O6 | 8.505 | 16 | −11308.94966 | 7.4220 12.5283 | 0.029 | 0.0021 |
| Our DFT code | r2scan+rvv10 | 500 | Ga2B2O6 | 8.505 | 55 | −11308.94968 | 7.4220 12.5283 | 0.029 | 0.0021 |
| Our DFT code | r2scan+rvv10 (spin) | 500 | Mg8B8O20 | 9.500 | 12 | −28076.08677 | 4.8007 10.8464 | −0.939 | 0.1279 |
| Our DFT code | r2scan+rvv10 | 500 | Mg8B8O20 | 9.399 | 9 | −28076.10987 | 4.9442 11.0525 | 0.007 | 0.0256 |
| Our DFT code | r2scan+rvv10 | 500 | Mg8B8O20 | 9.399 | 39 | −28076.11002 | 4.9388 11.0525 | 0.007 | 0.0256 |
| Our DFT code | r2scan+rvv10 (spin) | 500 | Mg4Ga4B4O16 | 9.406 | 14 | −32609.93473 | 7.0546 11.1036 | −1.495 | 0.0823 |
| Our DFT code | r2scan+rvv10 | 500 | Mg4Ga4B4O16 | 9.303 | 14 | −32609.95681 | 7.2013 11.3337 | 0.020 | 0.0282 |
| Our DFT code | r2scan+rvv10 | 500 | Mg4Ga4B4O16 | 9.303 | 36 | −32609.95685 | 7.1990 11.3337 | 0.021 | 0.0282 |
| Our DFT code | r2scan+rvv10 (spin) | 500 | Ge1B2Mg1O6 | 8.734 | 19 | −9959.74517 | 6.5871 11.9421 | −1.658 | 0.0521 |
| Our DFT code | r2scan+rvv10 | 500 | Ge1B2Mg1O6 | 8.617 | 15 | −9959.75453 | 6.7738 12.2333 | 0.158 | 0.0084 |
| Our DFT code | r2scan+rvv10 | 500 | Ge1B2Mg1O6 | 8.617 | 78 | −9959.75456 | 6.7738 12.1962 | 0.158 | 0.0084 |

Its other runs
| Program | Run | Functional | Cutoff or basis | Atoms | k-mesh | Charge | Energy (eV) | Levels round the gap (eV) |
| --- | --- | --- | --- | --- | --- | --- | --- | --- |
| VASP | supercell | pbesol | 420 eV | 84 | one point |  | −616.84541 | 2.398 2.507 7.280 7.982 |
| VASP | supercell | pbesol | 420 eV | 84 | one point | +1 | −621.94984 | 2.397 2.437 6.850 7.718 |
| VASP | supercell | pbesol | 420 eV | 84 | one point | +1 | −622.09135 | 2.406 2.510 6.939 7.777 |
| VASP | supercell | pbesol | 420 eV | 84 | one point | +1 | −621.65891 | 2.483 2.574 6.709 7.665 |
| VASP | supercell | pbesol | 420 eV | 84 | one point | -1 | −609.80037 | 2.749 5.319 7.478 8.030 |
| VASP | supercell | pbesol | 420 eV | 84 | one point | -1 | −609.80084 | 2.731 5.337 7.484 8.032 |
| VASP | supercell | pbesol | 420 eV | 84 | one point | -1 | −609.79866 | 2.745 5.330 7.488 8.033 |
| VASP | supercell | pbesol | 420 eV | 84 | one point | -1 | −609.79983 | 2.739 5.321 7.488 8.035 |
| VASP | supercell | pbesol | 420 eV | 84 | one point | -1 | −609.79958 | 2.738 5.324 7.485 8.032 |
| VASP | supercell | pbesol | 420 eV | 84 | one point |  | −615.59302 | 2.536 5.913 7.529 8.071; 2.452 2.557 6.284 7.565 |
| VASP | supercell | pbesol | 420 eV | 84 | one point |  | −615.59379 | 2.540 5.905 7.536 8.074; 2.451 2.559 6.277 7.572 |
| VASP | supercell | pbesol | 420 eV | 84 | one point |  | −615.59500 | 2.527 5.933 7.532 8.070; 2.442 2.548 6.303 7.569 |
| VASP | supercell | r2scan+rvv10 | 420 eV | 84 | one point |  | −753.28378 | 2.655 2.765 8.360 9.111 |
| VASP | supercell | r2scan+rvv10 | 420 eV | 84 | one point | +1 | −760.05166 | 2.599 2.724 7.958 8.835 |
| VASP | supercell | r2scan+rvv10 | 420 eV | 84 | one point | -1 | −746.49269 | 2.938 5.674 8.510 9.083 |
| VASP | supercell | r2scan+rvv10 | 420 eV | 84 | one point |  | −752.85040 | 2.712 6.254 8.553 9.137; 2.622 2.737 7.037 8.597 |
| VASP | supercell | r2scan+rvv10 | 420 eV | 84 | one point |  | −751.81648 | 2.679 4.282 8.528 8.944; 2.575 2.698 4.988 8.570 |
